# A search under pressure: BaSrMo3PbO9

DFT here is VASP in r²SCAN+rVV10.

S1 at 5 GPa, as DFT relaxed it:
P4/nmm (origin choice 1); a 5.598, b 5.598, c 11.906, α 90.0, β 90.0, γ 90.0
Ba 2c 0.500 0.000 0.668
Sr 2c 0.500 0.000 0.002
Mo 2b 0.500 0.500 0.500
Mo 4f 0.500 0.500 0.837
Pb 2c 0.500 0.000 0.335
O 4f 0.500 0.500 0.669
O 2a 0.500 0.500 0.000
O 8j 0.751 0.251 0.839
O 4e 0.250 0.750 0.500
Ba has 12 O at 2.80–2.84 Å; Sr has 12 O at 2.73–2.80 Å; Mo has 6 O at 1.95–2.01 Å; Pb has 12 O at 2.79–2.86 Å.

VASP's OSZICAR for S1 at 5 GPa, and the stress from its OUTCAR, to which the script adds a correction for the finite basis (the Pulay stress):
       N       E                     dE             d eps       ncg     rms          rms(c)
DAV:   1     0.642476700497E+04    0.64248E+04   -0.12744E+05 14987   0.236E+03
DAV:   2     0.945735195692E+03   -0.54790E+04   -0.49632E+04 16885   0.110E+03
DAV:   3    -0.423597170475E+03   -0.13693E+04   -0.12947E+04 18616   0.537E+02
DAV:   4    -0.686193817368E+03   -0.26260E+03   -0.25562E+03 23996   0.270E+02
DAV:   5    -0.706704485223E+03   -0.20511E+02   -0.19246E+02 24512   0.799E+01
DAV:   6    -0.709498027360E+03   -0.27935E+01   -0.25139E+01 26376   0.219E+01    0.483E+01
DAV:   7    -0.550539172086E+03    0.15896E+03   -0.59379E+01 23528   0.464E+01    0.262E+01
DAV:   8    -0.539461334458E+03    0.11078E+02   -0.69164E+01 25024   0.339E+01    0.162E+01
DAV:   9    -0.539223518297E+03    0.23782E+00   -0.14707E+01 24360   0.167E+01    0.137E+01
DAV:  10    -0.539601889831E+03   -0.37837E+00   -0.18224E+00 22656   0.652E+00    0.126E+01
DAV:  11    -0.539594633370E+03    0.72565E-02   -0.64721E-01 23816   0.384E+00    0.828E+00
DAV:  12    -0.539716162095E+03   -0.12153E+00   -0.17996E+00 21904   0.751E+00    0.258E+00
DAV:  13    -0.539741806475E+03   -0.25644E-01   -0.30883E-01 23456   0.273E+00    0.179E+00
DAV:  14    -0.539778248277E+03   -0.36442E-01   -0.79584E-02 23568   0.117E+00    0.118E+00
DAV:  15    -0.539798488516E+03   -0.20240E-01   -0.50161E-02 23824   0.117E+00    0.642E-01
DAV:  16    -0.539802095625E+03   -0.36071E-02   -0.14862E-02 23432   0.586E-01    0.363E-01
DAV:  17    -0.539804967624E+03   -0.28720E-02   -0.77490E-03 22720   0.280E-01    0.213E-01
DAV:  18    -0.539806723115E+03   -0.17555E-02   -0.45754E-03 23440   0.208E-01    0.181E-01
DAV:  19    -0.539808389989E+03   -0.16669E-02   -0.53239E-03 22280   0.164E-01    0.129E-01
DAV:  20    -0.539809478017E+03   -0.10880E-02   -0.45597E-03 22104   0.149E-01    0.111E-01
DAV:  21    -0.539810234934E+03   -0.75692E-03   -0.36704E-03 23288   0.180E-01    0.838E-02
DAV:  22    -0.539810654625E+03   -0.41969E-03   -0.20556E-03 22416   0.122E-01    0.592E-02
DAV:  23    -0.539810829724E+03   -0.17510E-03   -0.17964E-03 22280   0.104E-01    0.368E-02
DAV:  24    -0.539810960494E+03   -0.13077E-03   -0.24196E-04 20520   0.708E-02    0.340E-02
DAV:  25    -0.539810979302E+03   -0.18808E-04   -0.12197E-04 16576   0.361E-02    0.234E-02
DAV:  26    -0.539810992752E+03   -0.13450E-04   -0.33512E-05 13672   0.306E-02    0.106E-02
DAV:  27    -0.539810996475E+03   -0.37230E-05   -0.10388E-05 10640   0.216E-02
   1 F= -.53981100E+03 E0= -.53978604E+03  d E =-.499097E-01  mag=     1.2678
  in kB      47.37294    47.37294    47.36025     0.00000     0.00000     0.00000
  external pressure =       47.37 kB  Pullay stress =        0.00 kB

S28 at 5 GPa, as DFT relaxed it:
P-3m1; a 5.615, b 5.615, c 13.758, α 90.0, β 90.0, γ 120.0
Ba 2c 0.000 0.000 0.248
Sr 2d 0.333 0.667 0.418
Mo 2d 0.667 0.333 0.830
Mo 2d 0.667 0.333 0.335
Mo 1b 0.000 0.000 0.500
Mo 1a 0.000 0.000 0.000
Pb 2d 0.667 0.333 0.073
O 6i 0.664 0.832 0.580
O 6i 0.501 0.002 0.745
O 6i 0.661 0.830 0.083
Ba has 12 O at 2.81–2.87 Å; Sr has 12 O at 2.75–2.81 Å; Mo has 6 O at 1.97–2.00 Å; Pb has 12 O at 2.67–2.99 Å.

VASP's OSZICAR for S28 at 5 GPa, and the stress from its OUTCAR, to which the script adds a correction for the finite basis (the Pulay stress):
       N       E                     dE             d eps       ncg     rms          rms(c)
DAV:   1    -0.540066864345E+03   -0.54007E+03   -0.54173E-04 21519   0.534E-02    0.837E-02
DAV:   2    -0.540066798801E+03    0.65544E-04   -0.61378E-04 12159   0.666E-02    0.296E-02
DAV:   3    -0.540066806293E+03   -0.74918E-05   -0.56957E-05 12021   0.313E-02    0.992E-03
DAV:   4    -0.540066808834E+03   -0.25412E-05   -0.40300E-06  9915   0.141E-02    0.949E-03
DAV:   5    -0.540066809152E+03   -0.31750E-06   -0.22504E-06  9636   0.116E-02
   1 F= -.54006681E+03 E0= -.54003441E+03  d E =-.647919E-01  mag=    -0.9154
  in kB      49.30387    49.30387    49.64237     0.00000     0.00000     0.00000
  external pressure =       49.42 kB  Pullay stress =        0.00 kB

S1250 at 5 GPa, as DFT relaxed it:
Pm; a 3.864, b 5.737, c 8.468, α 90.0, β 91.0, γ 90.0
Ba 1b 0.431 0.500 0.140
Sr 1a 0.452 0.000 0.463
Mo 1a 0.925 0.000 0.148
Mo 1b 0.938 0.500 0.492
Mo 1b 0.918 0.500 0.785
Pb 1a 0.327 0.000 0.831
O 2c 0.932 0.753 0.317
O 2c 0.931 0.774 0.638
O 1a 0.426 0.000 0.147
O 1b 0.423 0.500 0.802
O 2c 0.934 0.247 0.969
O 1b 0.435 0.500 0.479
Ba has 12 O at 2.79–2.87 Å; Sr has 11 O at 2.65–2.87 Å; Mo has 6 O at 1.92–2.13 Å; Pb has 5 O at 2.39–2.70 Å; Mo–Mo contacts of 2.48 Å.

VASP's OSZICAR for S1250 at 5 GPa, and the stress from its OUTCAR, to which the script adds a correction for the finite basis (the Pulay stress):
       N       E                     dE             d eps       ncg     rms          rms(c)
DAV:   1     0.279361884490E+04    0.27936E+04   -0.68554E+04 30818   0.228E+03
DAV:   2     0.299415233891E+03   -0.24942E+04   -0.22805E+04 33062   0.104E+03
DAV:   3    -0.281087962430E+03   -0.58050E+03   -0.55489E+03 39346   0.475E+02
DAV:   4    -0.349753274618E+03   -0.68665E+02   -0.67127E+02 46464   0.196E+02
DAV:   5    -0.354235579861E+03   -0.44823E+01   -0.42853E+01 45648   0.479E+01
DAV:   6    -0.354762470316E+03   -0.52689E+00   -0.50259E+00 49536   0.134E+01    0.342E+01
DAV:   7    -0.275201825159E+03    0.79561E+02   -0.27392E+01 45440   0.463E+01    0.184E+01
DAV:   8    -0.269149827629E+03    0.60520E+01   -0.46948E+01 50256   0.405E+01    0.113E+01
DAV:   9    -0.269720129739E+03   -0.57030E+00   -0.39531E+00 43938   0.142E+01    0.100E+01
DAV:  10    -0.269711503379E+03    0.86264E-02   -0.34209E-01 48224   0.413E+00    0.803E+00
DAV:  11    -0.269771860759E+03   -0.60357E-01   -0.37203E-01 44936   0.375E+00    0.479E+00
DAV:  12    -0.269776946529E+03   -0.50858E-02   -0.55568E-01 42424   0.672E+00    0.158E+00
DAV:  13    -0.269778300206E+03   -0.13537E-02   -0.84209E-02 45736   0.229E+00    0.943E-01
DAV:  14    -0.269782292998E+03   -0.39928E-02   -0.12945E-02 45352   0.703E-01    0.615E-01
DAV:  15    -0.269785385710E+03   -0.30927E-02   -0.78531E-03 45136   0.418E-01    0.241E-01
DAV:  16    -0.269786366350E+03   -0.98064E-03   -0.38040E-03 46336   0.220E-01    0.133E-01
DAV:  17    -0.269786964010E+03   -0.59766E-03   -0.23747E-03 42488   0.129E-01    0.128E-01
DAV:  18    -0.269787392916E+03   -0.42891E-03   -0.19662E-03 41074   0.986E-02    0.895E-02
DAV:  19    -0.269787852674E+03   -0.45976E-03   -0.37355E-03 41896   0.134E-01    0.660E-02
DAV:  20    -0.269788209577E+03   -0.35690E-03   -0.40756E-03 38594   0.127E-01    0.560E-02
DAV:  21    -0.269788443356E+03   -0.23378E-03   -0.39631E-03 40840   0.126E-01    0.501E-02
DAV:  22    -0.269788563441E+03   -0.12009E-03   -0.23488E-03 41090   0.103E-01    0.300E-02
DAV:  23    -0.269788625373E+03   -0.61931E-04   -0.64068E-04 43464   0.627E-02    0.193E-02
DAV:  24    -0.269788647255E+03   -0.21882E-04   -0.58136E-05 33350   0.365E-02    0.125E-02
DAV:  25    -0.269788635710E+03    0.11545E-04   -0.20327E-04 33464   0.313E-02    0.547E-03
DAV:  26    -0.269788645008E+03   -0.92983E-05   -0.65706E-05 27332   0.251E-02    0.828E-03
DAV:  27    -0.269788646330E+03   -0.13219E-05   -0.11019E-06 19432   0.112E-02
   1 F= -.26978865E+03 E0= -.26978392E+03  d E =-.945692E-02  mag=     2.1541
  in kB      46.53686    46.92162    46.56203     0.00000     0.00000     0.32837
  external pressure =       46.67 kB  Pullay stress =        0.00 kB

Pb at 5 GPa, as DFT relaxed it:
Fm-3m; a 4.829, b 4.829, c 4.829, α 90.0, β 90.0, γ 90.0
Pb 4a 0.000 0.000 0.000
Pb has 12 neighbours at 3.41 Å.

VASP's OSZICAR for Pb at 5 GPa, and the stress from its OUTCAR, to which the script adds a correction for the finite basis (the Pulay stress):
       N       E                     dE             d eps       ncg     rms          rms(c)
DAV:   1    -0.555311090494E+02   -0.55531E+02   -0.19245E-01  5312   0.638E+00    0.329E-01
DAV:   2    -0.555265783642E+02    0.45307E-02   -0.95913E-03  5472   0.143E+00    0.118E-01
DAV:   3    -0.555263631073E+02    0.21526E-03   -0.19022E-03  5616   0.610E-01    0.398E-02
DAV:   4    -0.555264447121E+02   -0.81605E-04   -0.16403E-04  5632   0.709E-02    0.513E-03
DAV:   5    -0.555264471581E+02   -0.24460E-05   -0.21243E-06  5456   0.120E-02    0.323E-03
DAV:   6    -0.555264508220E+02   -0.36639E-05   -0.88722E-07  5792   0.388E-03    0.823E-04
DAV:   7    -0.555264513419E+02   -0.51985E-06   -0.33681E-08  4128   0.229E-03    0.137E-04
DAV:   8    -0.555264512084E+02    0.13346E-06   -0.69629E-09  2960   0.530E-04
   1 F= -.55526451E+02 E0= -.55523494E+02  d E =-.591537E-02
  in kB      46.89535    46.89535    46.89535    -0.00000     0.00000    -0.00000
  external pressure =       46.90 kB  Pullay stress =        0.00 kB

MoO2 at 5 GPa, as DFT relaxed it:
P21/c; a 5.466, b 4.859, c 5.574, α 90.0, β 119.9, γ 90.0
Mo 4e 0.270 0.492 0.787
O 4e 0.383 0.789 0.627
O 4e 0.113 0.310 0.405
Mo has 6 O at 1.96–2.06 Å; Mo–Mo contacts of 2.46 Å.

VASP's OSZICAR for MoO2 at 5 GPa, and the stress from its OUTCAR, to which the script adds a correction for the finite basis (the Pulay stress):
       N       E                     dE             d eps       ncg     rms          rms(c)
DAV:   1    -0.178816935724E+03   -0.17882E+03   -0.28377E+00 19841   0.162E+01    0.278E+00
DAV:   2    -0.178675751951E+03    0.14118E+00   -0.52635E-01 22392   0.906E+00    0.116E+00
DAV:   3    -0.178671975192E+03    0.37768E-02   -0.45516E-02 21905   0.232E+00    0.571E-01
DAV:   4    -0.178673112826E+03   -0.11376E-02   -0.76220E-03 21104   0.691E-01    0.166E-01
DAV:   5    -0.178672972136E+03    0.14069E-03   -0.97237E-04 22649   0.305E-01    0.461E-02
DAV:   6    -0.178672996956E+03   -0.24820E-04   -0.14309E-04 19728   0.976E-02    0.247E-02
DAV:   7    -0.178672998096E+03   -0.11402E-05   -0.57189E-06 11891   0.227E-02
   1 F= -.17867300E+03 E0= -.17866835E+03  d E =-.930339E-02
  in kB      45.13101    43.45569    44.87147     0.00000     0.00000     0.98633
  external pressure =       44.49 kB  Pullay stress =        0.00 kB

SrMoO4 at 5 GPa, as DFT relaxed it:
I41/a (origin choice 1); a 5.304, b 5.304, c 11.600, α 90.0, β 90.0, γ 90.0
Sr 4b 0.500 0.500 0.000
Mo 4a 0.000 0.000 0.000
O 16f 0.852 0.264 0.334
Sr has 8 O at 2.51–2.53 Å; Mo has 4 O at 1.77 Å.

VASP's OSZICAR for SrMoO4 at 5 GPa, and the stress from its OUTCAR, to which the script adds a correction for the finite basis (the Pulay stress):
       N       E                     dE             d eps       ncg     rms          rms(c)
DAV:   1    -0.172109380308E+03   -0.17211E+03   -0.23590E+00  7246   0.145E+01    0.149E+01
DAV:   2    -0.172115516595E+03   -0.61363E-02   -0.72215E-02  8036   0.201E+00    0.877E+00
DAV:   3    -0.172116800807E+03   -0.12842E-02   -0.23569E-02  7407   0.894E-01    0.131E+00
DAV:   4    -0.172116175239E+03    0.62557E-03   -0.28447E-03  8660   0.443E-01    0.307E-01
DAV:   5    -0.172116190891E+03   -0.15652E-04   -0.25302E-04  8316   0.156E-01    0.846E-02
DAV:   6    -0.172116173364E+03    0.17527E-04   -0.12753E-04  8004   0.105E-01    0.211E-02
DAV:   7    -0.172116174209E+03   -0.84476E-06   -0.64581E-06  5004   0.269E-02
   1 F= -.17211617E+03 E0= -.17211617E+03  d E =-.160744E-40
  in kB      46.93453    46.93453    46.93378    -0.00016     0.00000     0.00000
  external pressure =       46.93 kB  Pullay stress =        0.00 kB

BaMoO3 at 5 GPa, as DFT relaxed it:
Pm-3m; a 3.999, b 3.999, c 3.999, α 90.0, β 90.0, γ 90.0
Ba 1a 0.000 0.000 0.000
Mo 1b 0.500 0.500 0.500
O 3c 0.500 0.000 0.500
Ba has 12 O at 2.83 Å; Mo has 6 O at 2.00 Å.

VASP's OSZICAR for BaMoO3 at 5 GPa, and the stress from its OUTCAR, to which the script adds a correction for the finite basis (the Pulay stress):
       N       E                     dE             d eps       ncg     rms          rms(c)
DAV:   1    -0.848049384150E+02   -0.84805E+02   -0.23246E-06  7824   0.101E-02    0.109E-03
DAV:   2    -0.848049384529E+02   -0.37934E-07   -0.10652E-07  5920   0.253E-03    0.101E-03
DAV:   3    -0.848049384774E+02   -0.24457E-07   -0.38236E-08  6496   0.185E-03    0.702E-04
DAV:   4    -0.848049385028E+02   -0.25384E-07   -0.24489E-08  6032   0.128E-03    0.507E-04
DAV:   5    -0.848049385143E+02   -0.11542E-07   -0.13880E-08  6096   0.121E-03
   1 F= -.84804939E+02 E0= -.84803484E+02  d E =-.290948E-02  mag=     0.0000
  in kB      40.88185    40.88185    40.88185     0.00000     0.00000    -0.00000
  external pressure =       40.88 kB  Pullay stress =        0.00 kB
